# Powder patterns and thermal motion: CsRbTlCoCl6, polymorph S486

DFT here is VASP in r²SCAN+rVV10.

The nominal charges in CsRbTlCoCl6 are Cs +1, Rb +1, Tl +1, Co +3 and Cl -1.

Conventional cell of polymorph S486 in DFT, without thermal expansion
| Space group | a (Å) | b | c | α (°) | β | γ |
| --- | --- | --- | --- | --- | --- | --- |
| P1 | 7.217 | 7.319 | 26.329 | 83.2 | 89.9 | 60.9 |

Its highest X-ray peaks from 2θ = 3.1° to 70°, simulated for a wavelength of 1.5406 Å and lines 0.12° wide, each given by the reflection that adds the most at its top, and how far the learned potential's own cell would shift that
| h k l | d (Å) | 2θ (°) | Peak's height (highest = 100) | Shift in 2θ (°) |
| --- | --- | --- | --- | --- |
| 1 1 5 | 4.148 | 21.40 | 100 | −0.03 |
| −1 1 1 | 3.683 | 24.14 | 70 | 0.03 |
| 1 2 1 | 3.657 | 24.32 | 64 | 0.12 |
| 2 1 0 | 3.608 | 24.65 | 71 | 0.09 |
| 2 0 4 | 2.766 | 32.34 | 51 | −0.04 |
| 0 2 6 | 2.743 | 32.62 | 89 | 0.05 |

Limits and warnings
Texture, absorption, anomalous scattering and diffuse scattering are left out.
No thermal factors or expansion could be calculated for S486, since too many of its interpolated phonons in the learned potential are imaginary.
The neutron pattern is the nuclei's alone, with no magnetic lines.
Fluorescence from Co would raise the background at this wavelength (copper Kα₁).
